# The linear electro-optic effect: Be6Si2SeCl24, polymorph F2

The nominal charges in Be6Si2SeCl24 are Be +2, Si +4, Se +4 and Cl -1.

The state of this polymorph that was run is F2-1.

The modes are from r²SCAN+rVV10, and the response to a field from r²SCAN, in our DFT code.

A field changes the inverse of ε∞ by r times the field, which is the linear electro-optic effect. In a field too fast for the crystal to change its shape, r has two parts. The electrons' is −4d/n⁴ along a principal axis, from the second-harmonic tensor d that was calculated with the piezoelectricity. In pm/V, with the light's pairs xx, yy, zz, yz, xz and xy as rows and the field along x, y and z as columns, it is:

```
 0.034   0.031  -0.132
 0.284  -0.724   0.316
 0.302  -0.038   0.530
 0.045   0.310  -0.049
-0.131   0.033   0.311
 0.039   0.299   0.038
```

The ions' part comes from modes that both carry a dipole p and have a Raman tensor R. A field E moves the mode by p·E/ω², which changes ε∞ by 4πR/V times that. The dipoles and tensors are those calculated for the infrared and Raman spectra. Each mode gives the following to r₂₂, the largest entry of the whole, and to its own largest entry, in pm/V:

| cm⁻¹ | Symmetry | Size of p (e/√amu) | Size of R (Å²/√amu) | To r₂₂ | Its largest |
| --- | --- | --- | --- | --- | --- |
| 33.3 | A | 0.0056 | 0.156 | 0.0158 | 0.0195 |
| 33.8 | A | 0.0032 | 0.134 | -0.0057 | 0.0103 |
| 36.5 | A | 0.0070 | 0.124 | -0.0019 | 0.0192 |
| 39.8 | A | 0.0057 | 0.108 | 0.0002 | 0.0075 |
| 40.8 | A | 0.0081 | 0.190 | 0.0081 | 0.0225 |
| 43.2 | A | 0.0186 | 0.207 | -0.0291 | 0.0717 |
| 50.8 | A | 0.0090 | 0.176 | 0.0029 | 0.0171 |
| 51.9 | A | 0.0191 | 0.311 | 0.0409 | 0.0504 |
| 54.6 | A | 0.0043 | 0.261 | 0.0022 | 0.0135 |
| 56.7 | A | 0.0138 | 0.365 | -0.0373 | 0.0458 |
| 57.5 | A | 0.0030 | 0.302 | -0.0042 | 0.0078 |
| 58.3 | A | 0.0079 | 0.449 | 0.0001 | 0.0338 |
| 61.6 | A | 0.0124 | 0.194 | -0.0125 | 0.0206 |
| 61.9 | A | 0.0096 | 0.440 | -0.0177 | 0.0409 |
| 65.8 | A | 0.0149 | 0.246 | 0.0157 | 0.0216 |
| 66.9 | A | 0.0209 | 0.456 | -0.0098 | 0.0525 |
| 67.7 | A | 0.0121 | 0.287 | -0.0003 | 0.0182 |
| 69.7 | A | 0.0166 | 0.164 | 0.0078 | 0.0161 |
| 71.5 | A | 0.0133 | 0.436 | -0.0112 | 0.0333 |
| 73.9 | A | 0.0100 | 0.794 | 0.0010 | 0.0487 |
| 74.6 | A | 0.0314 | 0.628 | 0.0048 | 0.1028 |
| 76.5 | A | 0.0231 | 0.389 | -0.0301 | 0.0381 |
| 81.8 | A | 0.0255 | 0.350 | 0.0013 | 0.0511 |
| 92.9 | A | 0.0274 | 0.199 | -0.0246 | 0.0246 |
| 94.3 | A | 0.0246 | 0.304 | -0.0343 | 0.0343 |
| 105.1 | A | 0.0828 | 0.954 | 0.0248 | 0.2170 |
| 119.3 | A | 0.0316 | 0.220 | 0.0129 | 0.0155 |
| 120.2 | A | 0.0154 | 0.204 | 0.0007 | 0.0070 |
| 121.1 | A | 0.0440 | 0.226 | 0.0119 | 0.0204 |
| 121.6 | A | 0.0248 | 0.227 | -0.0121 | 0.0146 |
| 124.7 | A | 0.1110 | 0.488 | 0.1133 | 0.1133 |
| 126.5 | A | 0.0101 | 0.175 | -0.0036 | 0.0038 |
| 127.1 | A | 0.0390 | 0.180 | -0.0040 | 0.0144 |
| 129.9 | A | 0.0099 | 0.093 | -0.0003 | 0.0014 |
| 131.2 | A | 0.0215 | 0.286 | -0.0118 | 0.0118 |
| 142.0 | A | 0.0200 | 1.059 | -0.0289 | 0.0289 |
| 150.5 | A | 0.0245 | 0.259 | -0.0023 | 0.0090 |
| 155.1 | A | 0.0153 | 1.697 | -0.0019 | 0.0230 |
| 156.4 | A | 0.0122 | 0.756 | -0.0054 | 0.0112 |
| 159.0 | A | 0.0178 | 1.510 | -0.0144 | 0.0401 |
| 160.6 | A | 0.0296 | 1.574 | -0.0090 | 0.0423 |
| 168.5 | A | 0.0794 | 0.199 | 0.0132 | 0.0145 |
| 173.6 | A | 0.0451 | 0.699 | -0.0183 | 0.0315 |
| 174.1 | A | 0.0290 | 0.705 | 0.0015 | 0.0172 |
| 175.8 | A | 0.1075 | 0.961 | 0.0407 | 0.0792 |
| 176.6 | A | 0.0137 | 0.606 | 0.0003 | 0.0071 |
| 186.1 | A | 0.0444 | 1.955 | -0.0191 | 0.0681 |
| 208.0 | A | 0.0232 | 0.254 | 0.0006 | 0.0032 |
| 208.5 | A | 0.0218 | 0.225 | 0.0002 | 0.0033 |
| 209.4 | A | 0.0383 | 0.082 | 0.0004 | 0.0017 |
| 209.6 | A | 0.0338 | 0.356 | -0.0008 | 0.0070 |
| 214.7 | A | 0.1966 | 1.135 | 0.0556 | 0.1133 |
| 216.3 | A | 0.1062 | 0.437 | -0.0072 | 0.0234 |
| 217.8 | A | 0.1704 | 1.011 | -0.0057 | 0.1124 |
| 219.5 | A | 0.0295 | 0.198 | 0.0014 | 0.0025 |
| 221.1 | A | 0.0806 | 0.489 | -0.0007 | 0.0223 |
| 221.9 | A | 0.0064 | 0.105 | -0.0001 | 0.0003 |
| 222.0 | A | 0.1128 | 0.591 | 0.0033 | 0.0362 |
| 224.5 | A | 0.0967 | 0.672 | -0.0007 | 0.0454 |
| 269.2 | A | 0.1485 | 3.633 | 0.0527 | 0.1890 |
| 272.5 | A | 0.8157 | 0.541 | 0.0998 | 0.1679 |
| 280.3 | A | 0.0170 | 0.123 | -0.0003 | 0.0005 |
| 287.6 | A | 0.0350 | 1.044 | -0.0014 | 0.0123 |
| 316.5 | A | 0.0275 | 0.243 | -0.0017 | 0.0017 |
| 318.4 | A | 0.0413 | 0.159 | -0.0001 | 0.0032 |
| 331.6 | A | 0.0329 | 0.545 | -0.0064 | 0.0064 |
| 332.6 | A | 0.0160 | 0.140 | 0.0000 | 0.0006 |
| 336.9 | A | 0.0187 | 2.865 | -0.0120 | 0.0120 |
| 368.5 | A | 0.4478 | 3.898 | -0.4740 | 0.4740 |
| 389.5 | A | 0.2938 | 5.838 | -0.1273 | 0.3306 |
| 415.1 | A | 0.0302 | 2.500 | 0.0056 | 0.0137 |
| 415.9 | A | 0.2232 | 0.941 | -0.0066 | 0.0425 |
| 416.4 | A | 0.0552 | 2.653 | 0.0057 | 0.0266 |
| 423.0 | A | 0.0338 | 0.635 | 0.0007 | 0.0026 |
| 434.4 | A | 0.0860 | 0.535 | 0.0001 | 0.0078 |
| 435.9 | A | 0.0407 | 0.161 | 0.0001 | 0.0010 |
| 437.4 | A | 0.0443 | 0.121 | -0.0002 | 0.0010 |
| 439.9 | A | 0.1696 | 0.095 | 0.0003 | 0.0026 |
| 491.7 | A | 1.9415 | 0.080 | 0.0039 | 0.0173 |
| 573.1 | A | 0.6731 | 1.651 | -0.1091 | 0.1091 |
| 577.7 | A | 0.2312 | 0.553 | 0.0009 | 0.0109 |
| 583.3 | A | 0.5926 | 0.764 | 0.0007 | 0.0421 |
| 587.0 | A | 0.5918 | 0.399 | 0.0091 | 0.0204 |
| 590.1 | A | 1.1611 | 0.544 | -0.0149 | 0.0625 |
| 591.4 | A | 0.5867 | 0.509 | -0.0230 | 0.0276 |
| 597.0 | A | 0.3494 | 0.645 | 0.0046 | 0.0166 |
| 598.8 | A | 1.1441 | 0.497 | 0.0018 | 0.0676 |
| 600.6 | A | 0.4343 | 0.457 | 0.0018 | 0.0138 |
| 605.5 | A | 0.2948 | 0.522 | -0.0049 | 0.0116 |
| 612.8 | A | 0.1155 | 0.301 | 0.0001 | 0.0021 |
| 619.6 | A | 0.3720 | 0.488 | -0.0011 | 0.0125 |
| 626.9 | A | 0.1982 | 0.596 | -0.0091 | 0.0091 |
| 631.4 | A | 0.3222 | 0.713 | 0.0133 | 0.0224 |
| 666.9 | A | 0.0422 | 0.859 | 0.0032 | 0.0032 |
| 668.7 | A | 0.0887 | 0.425 | 0.0024 | 0.0026 |
| 695.7 | A | 0.0532 | 0.617 | 0.0031 | 0.0031 |

Together with the electrons' part, the tensor at zero strain is:

```
 0.062   0.156  -0.446
 0.413  -1.290   0.416
 0.275   0.262   1.003
 0.315   0.387   0.108
-0.171   0.137   0.685
-0.110   0.728   0.138
```

So r₂₂ is -0.724 from the electrons plus -0.566 from the ions, or -1.290 pm/V. The estimate for d gives an error under 0.001, an error of 0.0785 Å² in each atom's Raman slopes 0.014, the tests of the frequencies 0.000 and the error of ε∞ 0.002, which is 0.014 in quadrature. A slow field also strains the crystal, which adds a part that isn't included. The light's frequency is taken as zero.

The error bars are numerical, and rounded up. They leave out the functional's own error, which is usually the larger, and all effects of temperature.
